# Local structure and the atoms' vibrations: SrMnAg2I8, polymorph F3

The nominal charges in SrMnAg2I8 are Sr +2, Mn +4, Ag +1 and I -1.

Local structure and the atoms' vibrations of polymorph F3: near contacts, from the learned potential's harmonic phonons
Polymorph F3's values are those of ordering F3-1 (P1, 48 atoms) alone. It stands for 100% of the weight at 300 K, which is its own and that of any other orderings that weren't calculated and are assigned to it. It is periodic, so disorder among the sites isn't included.
| Pair | Contacts in the primitive cell | Mean length (Å) | Static variance (Å²) | Thermal σ² at 20 K (Å²) | At 300 K | Range of lengths (Å) | Range of σ² at 300 K |
| --- | --- | --- | --- | --- | --- | --- | --- |
| Mn–I | 24 | 2.918 | 0.0046 | 0.0037 | 0.0154 | 2.797 to 3.074 | 0.0084 to 0.0288 |
| Sr–Ag | 1 | 3.882 | 0.0000 | 0.0063 | 0.0511 | 3.882 to 3.882 | 0.0511 to 0.0511 |
| Sr–I | 33 | 3.433 | 0.0467 | 0.0040 | 0.0245 | 3.256 to 4.075 | 0.0110 to 0.0890 |
| Ag–I | 34 | 2.889 | 0.0085 | 0.0036 | 0.0220 | 2.743 to 3.140 | 0.0077 to 0.0548 |
| I–I | 9 | 2.996 | 0.0309 | 0.0025 | 0.0125 | 2.768 to 3.379 | 0.0044 to 0.0207 |

The atoms' vibrations in F3, where β is the reduced partition function ratio for a nominal isotope one unit heavier than the element's mean mass
| Element | Kinetic energy at 300 K (meV) | Mean force constant (N/m) | 1000 ln β per mass unit at 300 K | At 600 K |
| --- | --- | --- | --- | --- |
| Mn | 40.06 | 56 | 0.89 | 0.22 |
| Sr | 39.61 | 58 | 0.36 | 0.09 |
| Ag | 39.19 | 36 | 0.15 | 0.04 |
| I | 39.32 | 54 | 0.16 | 0.04 |

Limits and warnings
The motion is harmonic, so the peaks are symmetric. These values have no error bar of their own. In a shaken cell the potential's harmonic forces are 0.97 times r²SCAN+rVV10's (with 2 of the cell's spins up and 2 down, and U = 1.80 eV on Mn, from the calculation of U), and σ² goes as the inverse square root of that ratio when cold and as its inverse when hot.
The potential has no spins, so magnetic order, its heat capacity and its coupling to the lattice are left out.
In F3 45% of the rms force at 300 K isn't harmonic, so its values at that temperature and above are rough.
No separate long-range electric term is added to the phonons, so the splitting of longitudinal from transverse optical modes is missing at Γ and rough near it.

Wall time and hardware
The phonons, the pair distributions and the neutron spectra together, in the learned potential, for F3 (48 atoms in the cell): 25 s on one H100 and 20 CPU cores, both shared with up to five other calculations.
